# Optical properties: CeV3SbF20, polymorph F2

The nominal charges in CeV3SbF20 are Ce +3, V +4, Sb +5 and F -1.

Optical properties of CeV3SbF20 in polymorph F2
Structure: F2-1 (P-1), 50 atoms, standing for 100% of the weight at 300 K
That share includes any other orderings that were assigned to it
Spins: collinear, with opposed sublattices, the lowest order found in this cell; U − J: V 3.7 eV, Ce 3.5 eV, as calculated in VASP for this composition (for V chosen within the range tried to match HSE06's gap; for Ce chosen within the range tried to match HSE06's moment)
Method: independent electrons in r²SCAN+rVV10+U, shifted by 0.16 eV to HSE06's gap
Left out: excitons, local fields (not in the ±; a field response has them), transitions that need a phonon, spin–orbit coupling in the spectrum, bands over 25 eV up, transitions within an open shell
Not converged: absorption just above the edge, and so its onset and a film's efficiency
Not in the ±: HSE06's gap may not have fully settled, as a run with more cycles gives a slightly different one


VASP, diagonal of the static dielectric tensor before the shift (principal values and birefringence use the whole tensor)
     E(ev)        X           Y           Z
    0.000000    2.398393    2.404145    2.487938

VASP, HSE06's levels at the band edges (eV; both spins have the same)
 spin component 1
 k-point     1 :       0.0000    0.0000    0.0000
  band No.  band energies     occupation
    205      -1.3386      1.00000
    206       0.5918      1.00000
    207       2.0954      0.00000
    208       2.3292      0.00000
 spin component 1
 k-point     2 :       0.5000    0.0000    0.0000
  band No.  band energies     occupation
    205      -1.3834      1.00000
    206       0.5804      1.00000
    207       2.0945      0.00000
    208       2.3369      0.00000

Direct transitions in r²SCAN+rVV10+U, with oscillator strengths f along x, y, z
lowest: 1.347 eV at Γ, (Ce f 98%) → (V d 84% and F p 15%), f = 0.0001, 0.0001, 0.0000
no single one among the 20 lowest at each point (from at most the 11 highest filled bands to at most the 7 lowest empty ones) has f ≥ 0.05

First and highest prominent peaks of the mean ε₂ below 12 eV
5.52 eV: 1.54, F p → V d 80% and F p → F p 15%
6.38 eV: 1.69, F p → V d 76% and F p → F p 15%
8.56 eV: 2.20, F p → V d 57% and F p → F p 16%

Colour of daylight after 10 µm (CIELAB)
after the shift: L* 73, a* 50, b* -27
with no shift: L* 70, a* 18, b* -33

Values (± is the change between k-meshes, and at least the last digit)
Gap in r²SCAN+rVV10+U (eV): 1.35
Gap in HSE06 (eV): 1.50 ± 0.01
Least direct gap after the shift (eV): 1.50 ± 0.01
Gap in HSE06 with r²SCAN+U's spin–orbit change (eV): 1.48 ± 0.01
Mean electronic permittivity after the shift: 2.41 ± 0.01
Most that the missing bands could add to it, by the sum rule: 0.74
Mean permittivity with no shift: 2.43
Mean index at 1064 nm: 1.562 ± 0.002
Birefringence at 1064 nm without local fields: 0.063 ± 0.001
Energy at which absorption first reaches 1 per µm (eV): 4.56 ± 0.03
Absorption 0.5 eV above the least direct gap (1/µm): 0.0 ± 0.1
Ideal solar efficiency of a 500 nm film (%): 5.4 ± 0.1
Solar limit of a perfect absorber with the same gap (%): 32.1 ± 0.1



Wall time and hardware
r²SCAN+rVV10+U, self-consistent (for the spectrum), in VASP at 600 eV, 50 atoms of F2-1 (P-1), 8 k-points, 270 bands: 1051 s on 60 CPU cores (AMD EPYC)
r²SCAN+rVV10+U, self-consistent (for the spectrum), in VASP at 600 eV, 50 atoms of F2-1 (P-1), 8 k-points, 260 bands: 97 s on 60 CPU cores (AMD EPYC)
r²SCAN+rVV10+U, dielectric function at the held density (for the spectrum), in VASP at 600 eV, 50 atoms of F2-1 (P-1), 2 k-points, 420 bands: 80 s on 60 CPU cores (AMD EPYC)
r²SCAN+rVV10+U, dielectric function at the held density (for the spectrum), in VASP at 600 eV, 50 atoms of F2-1 (P-1), 12 k-points, 420 bands: 545 s on 60 CPU cores (AMD EPYC)
r²SCAN+rVV10+U, dipoles at single k-points at the held density (for the spectrum), in VASP at 600 eV, 50 atoms of F2-1 (P-1), 2 k-points, 300 bands: 129 s on 60 CPU cores (AMD EPYC)
r²SCAN+U, self-consistent (for HSE06's gap), in VASP at 500 eV, 50 atoms of F2-1 (P-1), 4 k-points, 258 bands: 1417 s on 16 CPU cores (AMD EPYC)
r²SCAN+U, self-consistent (for HSE06's gap), in VASP at 500 eV, 50 atoms of F2-1 (P-1), 4 k-points, 257 bands: 146 s on 16 CPU cores (AMD EPYC)
r²SCAN+U, continued with the band edges' points (for HSE06's gap), in VASP at 500 eV, 50 atoms of F2-1 (P-1), 4 k-points, 257 bands: 201 s on 16 CPU cores (AMD EPYC)
HSE06, self-consistent from converged r²SCAN+U orbitals (for HSE06's gap), in VASP at 500 eV, 50 atoms of F2-1 (P-1), 4 k-points, 232 bands: 2404 s on 16 CPU cores (AMD EPYC)
r²SCAN+U, self-consistent (for the error bar of HSE06's gap; the 4 passes that it took to settle the electrons), in VASP at 500 eV, 50 atoms of F2-1 (P-1), 2 k-points, 258 bands: 4690 s on 16 CPU cores (AMD EPYC)
r²SCAN+U, continued with the band edges' points (for the error bar of HSE06's gap), in VASP at 500 eV, 50 atoms of F2-1 (P-1), 2 k-points, 258 bands: 141 s on 16 CPU cores (AMD EPYC)
HSE06, self-consistent from converged r²SCAN+U orbitals (for the error bar of HSE06's gap), in VASP at 500 eV, 50 atoms of F2-1 (P-1), 2 k-points, 232 bands: 813 s on 16 CPU cores (AMD EPYC)
r²SCAN+U, self-consistent (for the spin–orbit change; the 2 passes that it took to settle the electrons), in VASP at 500 eV, 50 atoms of F2-1 (P-1), 4 k-points, 270 bands: 683 s on 60 CPU cores (AMD EPYC)
r²SCAN+U, continued with the band edges' points (for the spin–orbit change), in VASP at 500 eV, 50 atoms of F2-1 (P-1), 4 k-points, 270 bands: 79 s on 60 CPU cores (AMD EPYC)
Rough PBE+U steps, only to start the orbitals of spinors (for the spin–orbit change), in VASP at 500 eV, 50 atoms of F2-1 (P-1), 4 k-points, 525 bands: 772 s on 60 CPU cores (AMD EPYC)
r²SCAN+U with spin–orbit coupling, self-consistent (for the spin–orbit change; the 2 passes that it took to settle the electrons), in VASP at 500 eV, 50 atoms of F2-1 (P-1), 4 k-points, 525 bands: 1782 s on 60 CPU cores (AMD EPYC)
r²SCAN+U with spin–orbit coupling, continued with the band edges' points (for the spin–orbit change), in VASP at 500 eV, 50 atoms of F2-1 (P-1), 4 k-points, 525 bands: 363 s on 60 CPU cores (AMD EPYC)

Further known sources of error: the limited number of empty bands; the electrons' incomplete convergence.
